# The study of a defect in HSE06 for F1-1: K2TlAgHg2Sb6O18

Its self-consistent runs, the preliminary ones and those for corrections included. Energies and band edges depend on the program, functional, cutoff and k-points. A gap that is reported also takes in k-points off these meshes. Identical rows are listed once. VASP's pressures are less well converged than its energies
| Program | Functional | Cutoff (eV) | Cell | Å³/atom | k-points | Energy (eV) | Band edges on its mesh (eV) | Pressure (GPa) | Largest force (eV/Å) |
| --- | --- | --- | --- | --- | --- | --- | --- | --- | --- |
| Our DFT code | r2scan+rvv10 | 500 | K4Tl2Ag2Hg4Sb12O36 | 14.101 | 7 | −197997.70129 | 8.9642 10.6594 | −0.635 | 0.0658 |
| Our DFT code | r2scan+rvv10 | 500 | K4Tl2Ag2Hg4Sb12O36 | 14.049 | 7 | −197997.71066 | 9.0199 10.7506 | 0.000 | 0.0044 |
| Our DFT code | r2scan+rvv10 | 500 | K4Tl2Ag2Hg4Sb12O36 | 14.049 | 26 | −197997.71024 | 9.0798 10.7506 | 0.001 | 0.0045 |
| Our DFT code | r2scan (the frozen core as stored) | 500 | K4Tl2Ag2Hg4Sb12O36 | 14.049 | 7 | −198055.77138 | 9.0397 10.7772 | 1.350 | 0.0272 |
| Our DFT code | r2scan (the frozen core as stored) | 500 | K4Tl2Ag2Hg4Sb12O36 | 14.049 | 26 | −198055.77099 | 9.0992 10.7772 | 1.350 | 0.0273 |
| Our DFT code | r2scan (the frozen core as stored) | 500 | K4Tl2Ag2Hg4Sb12O36 | 14.049 | 26 | −198055.77099 | 9.0992 10.7772 |  |  |
| Our DFT code | hse06 (the frozen core as stored) | 500 | K4Tl2Ag2Hg4Sb12O36 | 14.049 | 4 | −197772.72573 | 8.5864 10.9484 |  |  |
| Our DFT code | r2scan (the frozen core as stored) | 500 | K4Tl2Ag2Hg4Sb12O36 | 14.049 | 19 | −198055.77095 | 9.0986 10.7772 | 1.350 | 0.0274 |
| VASP | r2scan | 420 | K4Tl2Ag2Hg4Sb12O36 | 14.049 | 19 | −980.66379 |  | −0.263 | 0.1086 |
| VASP | r2scan+rvv10 | 420 | K4Tl2Ag2Hg4Sb12O36 | 14.049 | 19 | −969.27719 |  | −1.360 | 0.1038 |
| Our DFT code | r2scan | 500 | K4Tl2Ag2Hg4Sb12O36 | 14.049 | 7 | −198055.85113 | 9.0410 10.7790 | 1.346 | 0.0274 |
| Our DFT code | r2scan | 500 | K4Tl2Ag2Hg4Sb12O36 | 14.049 | 26 | −198055.85074 | 9.1006 10.7790 | 1.346 | 0.0275 |
| Our DFT code | r2scan | 500 | K4Tl2Ag2Hg4Sb12O36 | 14.049 | 7 | −198055.85113 | 9.0410 10.7790 |  |  |
| Our DFT code | r2scan | 500 | K4Tl2Ag2Hg4Sb12O36 | 14.049 | 19 | −198055.85071 | 9.1000 10.7790 |  |  |

Its other runs
| Program | Run | Functional | Cutoff or basis | Atoms | k-mesh | Charge | Energy (eV) | Levels round the gap (eV) |
| --- | --- | --- | --- | --- | --- | --- | --- | --- |
| VASP | supercell | pbesol | 300 eV | 120 | one point |  | −676.84009 | 4.038 4.044 5.665 5.890 |
| VASP | supercell | pbesol | 300 eV | 119 | one point |  | −668.47861 | 3.995 4.255 5.544 5.782 |
| VASP | supercell | pbesol | 300 eV | 119 | one point |  | −668.20451 | 4.030 4.239 5.417 5.854 |
| VASP | supercell | pbesol | 300 eV | 119 | one point |  | −668.70146 | 3.960 4.170 5.434 5.781 |
| VASP | supercell | pbesol | 300 eV | 119 | one point |  | −668.70168 | 3.959 4.174 5.438 5.781 |
| VASP | supercell | pbesol | 300 eV | 119 | one point |  | −668.70149 | 3.960 4.164 5.434 5.781 |
| VASP | supercell | pbesol | 300 eV | 119 | one point | +2 | −677.93985 | 3.926 4.016 5.160 5.616 |
| VASP | supercell | pbesol | 300 eV | 119 | one point | +2 | −677.93687 | 3.928 4.017 5.169 5.618 |
| VASP | supercell | pbesol | 300 eV | 119 | one point | +2 | −677.93478 | 3.938 4.019 5.160 5.619 |
| VASP | supercell | pbesol | 300 eV | 119 | one point | -2 | −657.97977 | 4.208 5.266 5.815 5.974 |
| VASP | supercell | pbesol | 300 eV | 119 | one point | -2 | −657.98085 | 4.213 5.258 5.816 5.975 |
| VASP | supercell | pbesol | 300 eV | 119 | one point | -2 | −657.97930 | 4.211 5.267 5.814 5.974 |
| VASP | supercell | pbesol | 300 eV | 119 | one point | -1 | −663.32636 | 4.138 5.314 5.792 5.967; 3.968 4.229 5.431 5.805 |
| VASP | supercell | pbesol | 300 eV | 119 | one point | -1 | −663.32723 | 4.136 5.300 5.792 5.965; 3.969 4.229 5.420 5.805 |
| VASP | supercell | pbesol | 300 eV | 119 | one point | +1 | −673.10149 | 3.979 4.395 5.447 5.787; 3.895 3.996 4.716 5.554 |
| VASP | supercell | pbesol | 300 eV | 119 | one point | +1 | −673.10473 | 3.986 4.423 5.450 5.788; 3.889 4.004 4.735 5.555 |
| VASP | supercell | pbesol | 300 eV | 119 | one point | +1 | −673.10338 | 3.977 4.396 5.449 5.790; 3.893 3.994 4.716 5.555 |
| VASP | supercell | r2scan+rvv10 | 420 eV | 120 | one point |  | −1938.68350 | 3.739 3.747 5.845 5.899 |
| VASP | supercell | r2scan+rvv10 | 420 eV | 119 | one point |  | −1929.28681 | 3.688 3.991 5.549 5.911 |
| VASP | supercell | r2scan+rvv10 | 420 eV | 119 | one point | +2 | −1938.32921 | 3.648 3.728 5.288 5.739 |
| VASP | supercell | r2scan+rvv10 | 420 eV | 119 | one point | -2 | −1918.45341 | 4.030 5.274 5.937 5.985 |
| VASP | supercell | r2scan+rvv10 | 420 eV | 119 | one point | -1 | −1923.86541 | 3.916 5.270 5.916 5.955; 3.706 4.108 5.565 5.931 |
| VASP | supercell | r2scan+rvv10 | 420 eV | 119 | one point | +1 | −1933.66210 | 3.704 4.208 5.551 5.913; 3.599 3.727 4.882 5.703 |
| VASP | supercell | pbesol | 300 eV | 120 | one point |  | −676.84274 | 4.040 4.048 5.665 5.884 |
| VASP | supercell | hse06 | 420 eV | 119 | one point | +2 | −813.56463 | 3.212 3.277 5.508 6.009 |
| VASP | supercell | hse06 | 420 eV | 120 | one point |  | −814.90416 | 3.287 3.301 6.067 6.202 |
| VASP | supercell | hse06 | 420 eV | 119 | one point | +1 | −808.83082 | 3.269 3.914 5.709 6.188; 3.152 3.296 5.078 5.962 |
| VASP | supercell | hse06 | 420 eV | 119 | one point |  | −804.37610 | 3.252 3.644 5.720 6.184 |
| VASP | supercell | hse06 | 420 eV | 119 | one point | -1 | −798.99318 | 3.476 5.028 6.194 6.208; 3.270 3.849 5.756 6.204 |
| VASP | supercell | hse06 | 420 eV | 119 | one point | -2 | −793.67529 | 3.634 5.049 6.215 6.230 |
